# Local structure and the atoms' vibrations: KSe5Br3N4O3, polymorph S2

The nominal charges in KSe5Br3N4O3 are K +1, Se +4, Br -1, N -3 and O -2.

Local structure and the atoms' vibrations of polymorph S2: near contacts, from the learned potential's harmonic phonons
| Pair | Contacts in the primitive cell | Mean length (Å) | Static variance (Å²) | Thermal σ² at 20 K (Å²) | At 300 K | Range of lengths (Å) | Range of σ² at 300 K |
| --- | --- | --- | --- | --- | --- | --- | --- |
| N–N | 8 | 1.098 | 0.0000 | 0.0010 | 0.0010 | 1.097 to 1.098 | 0.0010 to 0.0010 |
| K–N | 4 | 3.017 | 0.0008 | 0.0115 | 0.0626 | 2.989 to 3.045 | 0.0501 to 0.0750 |
| K–O | 14 | 2.785 | 0.0036 | 0.0076 | 0.0272 | 2.702 to 2.864 | 0.0208 to 0.0333 |
| Se–O | 16 | 1.727 | 0.0143 | 0.0019 | 0.0024 | 1.606 to 1.966 | 0.0014 to 0.0052 |
| K–Se | 34 | 3.935 | 0.1370 | 0.0076 | 0.0516 | 3.349 to 4.510 | 0.0143 to 0.1346 |
| K–Br from 3.15 Å | 2 | 3.152 | 0.0000 | 0.0048 | 0.0175 | 3.152 to 3.152 | 0.0175 to 0.0175 |
| K–Br from 3.45 Å | 6 | 3.513 | 0.0025 | 0.0105 | 0.0844 | 3.452 to 3.574 | 0.0522 to 0.1103 |
| Se–Br | 10 | 2.390 | 0.0008 | 0.0018 | 0.0037 | 2.367 to 2.444 | 0.0030 to 0.0054 |

The atoms' vibrations in S2, where β is the reduced partition function ratio for a nominal isotope one unit heavier than the element's mean mass
| Element | Kinetic energy at 300 K (meV) | Mean force constant (N/m) | 1000 ln β per mass unit at 300 K | At 600 K |
| --- | --- | --- | --- | --- |
| N | 69.45 | 774 | 79.06 | 31.21 |
| O | 54.68 | 244 | 36.20 | 10.34 |
| K | 39.86 | 34 | 1.04 | 0.26 |
| Se | 42.34 | 249 | 1.72 | 0.47 |
| Br | 39.71 | 60 | 0.45 | 0.11 |

Limits and warnings
The motion is harmonic, so the peaks are symmetric. These values have no error bar of their own.
For these phonons DFT's structure of S2 was relaxed afresh in the learned potential, which changed it by 0.8% in volume and up to 0.35 Å in an atom's place. The phonons are those of the result, which can differ from the search's structure too.
With the force constants interpolated between the supercell's own wave vectors, S2 has imaginary modes down to 0.21i THz, which are left out of any sum that meets them. At q = (1/2, 1/2, 0) in the conventional cell's reciprocal axes, interpolation gives 0.21i THz, and a supercell that holds that wave vector gives 0.11i THz. So the potential has a weak instability there, and values that hang on the lowest modes are unsure.
In S2 98% of the rms force at 100 K isn't harmonic, so its values at that temperature and above are rough.
No separate long-range electric term is added to the phonons, so the splitting of longitudinal from transverse optical modes is missing at Γ and rough near it.

Wall time and hardware
The phonons, the pair distributions and the neutron spectra together, in the learned potential, for S2 (64 atoms in the cell): 84 s on one H100 and 20 CPU cores, both shared with up to five other calculations.
